# Carrier masses: Zr5Se4Xe12N24Cl12, polymorph S11

The nominal charges in Zr5Se4Xe12N24Cl12 are Zr +4, Se +4, Xe +4, N -3 and Cl -1.

Band edges (VASP, r²SCAN without spin–orbit coupling; interpolated by BoltzTraP2)
| State | Share that it stands for at 300 K | k-points | Valence top (eV) | Conduction bottom (eV) | Gap (eV) | Fit's miss at held-out points (meV) |
| --- | --- | --- | --- | --- | --- | --- |
| S11 | 1.00 | 36 | −1.619 | 0.523 | 2.142 | 0.2 |

Effective masses at 300 K and a net doping of 10¹⁷ per cm³, in mₑ (BoltzTraP2; the conductivity mass is the harmonic mean of three perpendicular axes; k and [u v w], a lattice direction within 8°, refer to the cell that was run, which may be oblique and unlike the conventional one, and directions in round brackets are Cartesian in its frame; ± is the largest change with a tenth of the k-points left out)
| State | Carriers | Edge's character in the run that relaxed the cell | Edge at k | Valleys there, with spin | Band's width (eV) | Conductivity mass | Lightest | Heaviest | Density-of-states mass |
| --- | --- | --- | --- | --- | --- | --- | --- | --- | --- |
| S11 | holes | Se p 75% | (0.5, 0, 0) | 2 | 0.06 | 18.1 ± 0.1 | 6.2 along [1 0 0] | over 30 along (0.00, 0.97, −0.23) | 7.0 |
| S11 | electrons | Zr d 73%, Se p 11% | (0.5, 0, 0) | 2 | 0.11 | 5.06 ± 0.03 | 1.7 along [1 0 0] | over 30 along (0.00, 0.97, 0.24) | 5.5 |

The undoped crystal, with the gap for atoms at rest widened by 2.38 eV, as the dielectric-dependent hybrid of r²SCAN widens it
| State | T (K) | Gap (eV) | N_c (per cm³) | N_v (per cm³) | Carriers of each kind (per cm³) |
| --- | --- | --- | --- | --- | --- |
| S11 | 300 | 4.52 | 3.2×10²⁰ | 4.6×10²⁰ | 4.3×10⁻¹⁸ |
| S11 | 600 | 4.52 | 4.9×10²⁰ | 7.9×10²⁰ | 66 |
| S11 | 900 | 4.52 | 6.1×10²⁰ | 1.1×10²¹ | 1.8×10⁸ |

No mobility from the Boltzmann equation
For holes: The holes' conductivity mass is over 3 electron masses, so they would go only about an atomic spacing between collisions, and band transport doesn't describe them.
For electrons: The electrons' conductivity mass is over 3 electron masses, so they would go only about an atomic spacing between collisions, and band transport doesn't describe them.

Wall time and hardware
VASP, r²SCAN, the density and the bands at 36 k-points, with their fit; 57 atoms; 2140 s on 60 CPUs (AMD EPYC)
BoltzTraP2, four fits of the bands with their transport sums; 57 atoms; 17 s on 4 CPUs (AMD EPYC)
BoltzTraP2, one fit with the sums for the Hall factor; 57 atoms; 3 s on 16 CPUs (AMD EPYC)
